# A switching path for SrSnB8O14: Sr2SnB12O21

Its self-consistent runs, the preliminary ones and those for corrections included. Energies and band edges depend on the cutoff and k-points, and different programs and functionals share no zero
| Program | Functional | Cutoff (eV) | Cell | Å³/atom | k-points | Energy (eV) | Pressure (GPa) | Largest force (eV/Å) |
| --- | --- | --- | --- | --- | --- | --- | --- | --- |
| VASP | r2scan+rvv10 | 600 | Sr2Sn2B16O28 | 10.373 | 8 | −486.49352 | −0.661 | 0.1921 |
| VASP | r2scan+rvv10 | 600 | Sr2Sn2B16O28 | 10.383 | 6 | −486.53447 | −0.007 | 0.0095 |
| VASP | r2scan+rvv10 | 600 | Sr2Sn2B16O28 | 10.376 | 15 | −486.53432 | 0.028 | 0.0054 |
| VASP | r2scan+rvv10 | 600 | Sr2Sn2B16O28 | 10.376 | 9 | −486.53453 | −0.027 | 0.0038 |
| VASP | r2scan+rvv10 | 600 | Sr2Sn2B16O28 | 10.376 | 16 | −486.53383 | −0.063 | 0.0037 |
| VASP | r2scan+rvv10 | 600 | Sr2Sn2B16O28 | 10.375 | 16 | −486.53258 | −0.064 | 0.1177 |
| VASP | r2scan+rvv10 | 600 | Sr2Sn2B16O28 | 10.374 | 16 | −486.52252 | −0.045 | 0.3530 |
| VASP | r2scan+rvv10 | 600 | Sr2Sn2B16O28 | 10.361 | 16 | −486.43107 | 0.116 | 1.0587 |
| VASP | r2scan+rvv10 | 600 | Sr2Sn2B16O28 | 10.243 | 16 | −485.57822 | 1.482 | 3.1365 |
| VASP | r2scan+rvv10 | 600 | Sr2Sn2B16O28 | 9.853 | 16 | −483.06851 | 4.566 | 5.2320 |
| VASP | r2scan+rvv10 | 600 | Sr2Sn2B16O28 | 9.224 | 16 | −484.53330 | 3.470 | 3.9508 |
| VASP | r2scan+rvv10 | 600 | Sr2Sn2B16O28 | 8.386 | 16 | −492.83577 | 0.070 | 0.0300 |
| VASP | r2scan+rvv10 | 600 | Sr2Sn2B16O28 | 10.375 | 16 | −486.53352 | −0.065 | 0.0588 |
| VASP | r2scan+rvv10 | 600 | Sr2Sn2B16O28 | 10.375 | 16 | −486.53101 | −0.059 | 0.1765 |
| VASP | r2scan+rvv10 | 600 | Sr2Sn2B16O28 | 10.372 | 16 | −486.50827 | −0.018 | 0.5295 |
| VASP | r2scan+rvv10 | 600 | Sr2Sn2B16O28 | 10.342 | 16 | −486.30118 | 0.342 | 1.5873 |
| VASP | r2scan+rvv10 | 600 | Sr2Sn2B16O28 | 10.080 | 16 | −484.38867 | 3.079 | 4.4680 |
| VASP | r2scan+rvv10 | 600 | Sr2Sn2B16O28 | 9.567 | 16 | −482.59186 | 5.011 | 5.0636 |
| VASP | r2scan+rvv10 | 600 | Sr2Sn2B16O28 | 8.829 | 16 | −489.29331 | 0.426 | 2.6134 |
